# Phonons of S2 in DFT: La2Cr5O18

Calculated with VASP (r²SCAN+rVV10) and phonopy.

## The displacements

| Run | Atom | Displacement (Å) | Energy above the undisplaced cell (meV) | Restoring force over displacement (eV/Å²) | Electronic steps |
| --- | --- | --- | --- | --- | --- |
| 1 | O 1 | 0.0146 −0.0109 −0.0083 | 8.16 | 19.947 | 39 |
| 2 | O 1 | −0.0146 −0.0109 0.0083 | 9.00 | 19.822 | 23 |
| 3 | O 1 | −0.0043 0.0107 −0.0163 | 6.47 | 10.010 | 69 |
| 4 | O 4 | 0.0146 −0.0109 −0.0083 | 9.36 | 22.674 | 55 |
| 5 | O 4 | −0.0146 −0.0109 0.0083 | 7.87 | 19.187 | 29 |
| 6 | O 4 | −0.0043 0.0107 −0.0163 | 7.30 | 11.495 | 30 |
| 7 | O 7 | 0.0146 −0.0109 −0.0083 | 6.61 | 9.006 | 96 |
| 8 | O 7 | −0.0146 −0.0109 0.0083 | 7.76 | 13.720 | 5 |
| 9 | O 7 | −0.0043 0.0107 −0.0163 | 10.34 | 30.570 | 129 |
| 10 | O 10 | 0.0146 −0.0109 −0.0083 | 6.40 | 9.753 | 62 |
| 11 | O 10 | −0.0146 −0.0109 0.0083 | 2.70 | 5.819 | 72 |
| 12 | O 10 | −0.0043 0.0107 −0.0163 | 9.33 | 23.595 | 28 |
| 13 | O 19 | 0.0146 −0.0109 −0.0083 | 6.85 | 9.611 | 42 |
| 14 | O 19 | −0.0146 −0.0109 0.0083 | 5.14 | 5.213 | 78 |
| 15 | O 19 | −0.0043 0.0107 −0.0163 | 9.39 | 22.744 | 56 |
| 16 | O 22 | 0.0146 −0.0109 −0.0083 | 7.99 | 19.422 | 76 |
| 17 | O 22 | −0.0043 0.0107 −0.0163 | 7.29 | 12.753 | 68 |
| 18 | O 25 | 0.0146 −0.0109 −0.0083 | 5.85 | 5.875 | 115 |
| 19 | O 25 | −0.0146 −0.0109 0.0083 | 12.16 | 38.624 | 5 |
| 20 | O 25 | −0.0043 0.0107 −0.0163 | 10.25 | 26.709 | 30 |
| 21 | O 28 | 0.0146 −0.0109 −0.0083 | 11.87 | 39.212 | 132 |
| 22 | O 28 | −0.0146 −0.0109 0.0083 | 6.08 | 7.230 | 137 |
| 23 | O 28 | −0.0043 0.0107 −0.0163 | 5.73 | 4.494 | 50 |
| 24 | O 40 | 0.0146 −0.0109 −0.0083 | 8.67 | 19.435 | 132 |
| 25 | O 40 | −0.0043 0.0107 −0.0163 | 7.57 | 13.688 | 27 |
| 26 | O 49 | 0.0146 −0.0109 −0.0083 | 7.93 | 17.754 | 136 |
| 27 | O 49 | −0.0043 0.0107 −0.0163 | 6.92 | 13.886 | 5 |
| 28 | O 52 | 0.0146 −0.0109 −0.0083 | 8.87 | 20.725 | 88 |
| 29 | O 52 | −0.0043 0.0107 −0.0163 | 8.05 | 13.774 | 27 |
| 30 | Cr 55 | 0.0146 −0.0109 −0.0083 | 18.08 | 67.046 | 34 |
| 31 | Cr 55 | −0.0146 −0.0109 0.0083 | 15.21 | 53.006 | 5 |
| 32 | Cr 55 | −0.0043 0.0107 −0.0163 | 16.88 | 62.081 | 135 |
| 34 | Cr 58 | −0.0146 −0.0109 0.0083 | 16.02 | 55.596 | 5 |
| 35 | Cr 58 | −0.0043 0.0107 −0.0163 | 16.06 | 58.755 | 83 |
| 36 | Cr 67 | 0.0146 −0.0109 −0.0083 | 15.82 | 63.208 | 99 |
| 37 | Cr 67 | −0.0043 0.0107 −0.0163 | 16.59 | 61.059 | 34 |
| 38 | La 70 | 0.0146 −0.0109 −0.0083 | 6.64 | 10.332 | 68 |
| 40 | La 70 | −0.0043 0.0107 −0.0163 | 6.40 | 10.062 | 21 |
| 41 | O 1 | −0.0146 0.0109 0.0083 | 9.09 | 20.624 | 5 |
| 42 | O 1 | 0.0146 0.0109 −0.0083 | 8.02 | 19.001 | 26 |
| 43 | O 1 | 0.0043 −0.0107 0.0163 | 6.89 | 10.505 | 5 |
| 44 | O 4 | −0.0146 0.0109 0.0083 | 8.72 | 22.113 | 5 |
| 45 | O 4 | 0.0146 0.0109 −0.0083 | 9.16 | 19.791 | 54 |
| 46 | O 4 | 0.0043 −0.0107 0.0163 | 6.44 | 10.910 | 5 |
| 47 | O 7 | −0.0146 0.0109 0.0083 | 5.27 | 9.766 | 60 |
| 48 | O 7 | 0.0146 0.0109 −0.0083 | 6.84 | 14.307 | 148 |
| 49 | O 7 | 0.0043 −0.0107 0.0163 | 11.28 | 31.692 | 43 |
| 50 | O 10 | −0.0146 0.0109 0.0083 | 6.52 | 9.328 | 111 |
| 51 | O 10 | 0.0146 0.0109 −0.0083 | 5.44 | 5.834 | 70 |
| 52 | O 10 | 0.0043 −0.0107 0.0163 | 9.60 | 24.753 | 36 |
| 53 | O 19 | −0.0146 0.0109 0.0083 | 6.34 | 10.088 | 53 |
| 54 | O 19 | 0.0146 0.0109 −0.0083 | 5.69 | 5.149 | 66 |
| 55 | O 19 | 0.0043 −0.0107 0.0163 | 8.80 | 22.026 | 65 |
| 56 | O 22 | −0.0146 0.0109 0.0083 | 9.03 | 19.574 | 46 |
| 57 | O 22 | 0.0043 −0.0107 0.0163 | 6.91 | 13.001 | 84 |
| 58 | O 25 | −0.0146 0.0109 0.0083 | 4.82 | 6.324 | 56 |
| 59 | O 25 | 0.0146 0.0109 −0.0083 | 13.22 | 41.984 | 79 |
| 60 | O 25 | 0.0043 −0.0107 0.0163 | 9.40 | 25.283 | 98 |
| 61 | O 28 | −0.0146 0.0109 0.0083 | 13.45 | 42.436 | 135 |
| 62 | O 28 | 0.0146 0.0109 −0.0083 | 6.10 | 7.436 | 5 |
| 63 | O 28 | 0.0043 −0.0107 0.0163 | 5.33 | 4.551 | 31 |
| 64 | O 40 | −0.0146 0.0109 0.0083 | 7.32 | 18.142 | 36 |
| 65 | O 40 | 0.0043 −0.0107 0.0163 | 6.76 | 13.392 | 49 |
| 66 | O 49 | −0.0146 0.0109 0.0083 | 8.66 | 19.110 | 73 |
| 67 | O 49 | 0.0043 −0.0107 0.0163 | 7.91 | 14.214 | 32 |
| 68 | O 52 | −0.0146 0.0109 0.0083 | 8.47 | 21.295 | 93 |
| 69 | O 52 | 0.0043 −0.0107 0.0163 | 6.91 | 14.735 | 27 |
| 70 | Cr 55 | −0.0146 0.0109 0.0083 | 18.60 | 70.649 | 137 |
| 71 | Cr 55 | 0.0146 0.0109 −0.0083 | 15.08 | 52.096 | 31 |
| 72 | Cr 55 | 0.0043 −0.0107 0.0163 | 17.22 | 57.518 | 76 |
| 73 | Cr 58 | −0.0146 0.0109 0.0083 | 18.12 | 65.511 | 33 |
| 74 | Cr 58 | 0.0146 0.0109 −0.0083 | 15.53 | 56.021 | 26 |
| 75 | Cr 58 | 0.0043 −0.0107 0.0163 | 17.33 | 62.475 | 118 |
| 76 | Cr 67 | −0.0146 0.0109 0.0083 | 16.51 | 60.624 | 5 |
| 77 | Cr 67 | 0.0043 −0.0107 0.0163 | 16.71 | 59.042 | 5 |
| 78 | La 70 | −0.0146 0.0109 0.0083 | 6.66 | 10.821 | 66 |
| 79 | La 70 | 0.0146 0.0109 −0.0083 | 5.18 | 8.608 | 98 |
| 80 | La 70 | 0.0043 −0.0107 0.0163 | 6.81 | 9.745 | 5 |

## The run that the report quotes

```
DAV: 129    -0.903888749971E+03    0.37899E-04   -0.46573E-04  1080   0.203E-01    0.153E-01
DAV: 130    -0.903888744403E+03    0.55675E-05   -0.27440E-04   952   0.123E-01    0.119E-01
DAV: 131    -0.903888651557E+03    0.92847E-04   -0.22163E-04   888   0.158E-01    0.867E-02
DAV: 132    -0.903888617407E+03    0.34150E-04   -0.66176E-05   592   0.114E-01    0.781E-02
DAV: 133    -0.903888645687E+03   -0.28281E-04   -0.44749E-05   528   0.101E-01    0.829E-02
DAV: 134    -0.903888622512E+03    0.23175E-04   -0.27058E-05   472   0.915E-02    0.703E-02
DAV: 135    -0.903888607960E+03    0.14552E-04   -0.16469E-04   744   0.791E-02
   1 F= -.90388861E+03 E0= -.90388861E+03  d E =-.928516E-59
```

```
  FREE ENERGIE OF THE ION-ELECTRON SYSTEM (eV)
  ---------------------------------------------------
  free  energy   TOTEN  =      -903.88860796 eV

  energy  without entropy=     -903.88860796  energy(sigma->0) =     -903.88860796
 POSITION                                       TOTAL-FORCE (eV/Angst)
 -----------------------------------------------------------------------------------
     -6.47473     -1.60941     -2.25116         0.043598      0.001043     -0.010328
     -0.07819     -7.83749     -2.24389         0.026843      0.001925     -0.011152
     -4.52003     -1.60941     -6.98631         0.018709      0.004547     -0.015905
     -0.61563      1.72270     -4.19667        -0.017757     -0.015407      0.023228
      5.78091     -4.50539     -4.18940        -0.010069     -0.015223      0.025430
      1.33908      1.72270     -8.93181        -0.019594     -0.016962      0.021354
     -3.44435      1.40142     -3.44907         0.001677      0.025596     -0.001201
      2.95219     -4.82667     -3.44181         0.001578      0.022824      0.005278
     -1.48965      1.40142     -8.18422        -0.000741      0.020432      0.002341
     -8.37854     -1.88616     -4.07009         0.007526     -0.010181     -0.032533
     -1.98200     -8.11425     -4.06282         0.010029      0.002797      0.003485
     -3.93670     -8.11425      0.67233         0.011370      0.005341      0.000717
     -0.02730     -4.34193     -8.79796        -0.132857      0.163431     -0.733725
     -1.98200     -4.34193     -4.06282         0.009476     -0.001461     -0.003560
     -3.93670     -4.34193      0.67233         0.010280     -0.005589      0.002010
     -0.61563     -1.72270     -4.19667        -0.022181      0.015462      0.020377
     -2.57033     -1.72270      0.53848        -0.021701      0.016043      0.022033
      1.33908     -1.72270     -8.93181        -0.043254      0.004260      0.019575
     -5.08282     -4.24145     -2.42132         0.000440      0.005542      0.019599
     -7.03752     -4.24145      2.31382         0.004616      0.012212      0.034455
     -3.12812     -4.24145     -7.15647         0.003351      0.004653      0.014623
     -1.58736     -0.00000     -2.17889         0.030894     -0.000016     -0.003249
      2.32205      0.00000    -11.64918         0.031719     -0.000045     -0.003078
      0.36734     -0.00000     -6.91404         0.030458     -0.001344     -0.003789
     -8.81184     -2.67006     -1.60287        -0.018923     -0.028186      0.029012
     -2.41530     -8.89815     -1.59560        -0.000482     -0.010691      0.014308
     -6.85713     -2.67006     -6.33802         0.000959     -0.007327      0.010981
      1.73550     -2.62160     -4.92186         0.009201     -0.012798     -0.000726
     -0.21921     -2.62160     -0.18672         0.009685     -0.016817     -0.001995
      3.69020     -2.62160     -9.65701         0.010240     -0.016849     -0.001062
     -0.46059     -3.55803     -6.33075        -0.038764      0.056193     -0.068195
     -2.41530     -3.55803     -1.59560        -0.003760      0.011436      0.014613
      1.49411     -3.55803    -11.06589        -0.015304      0.019884      0.028564
     -6.61575     -3.60649     -0.19398         0.010158      0.014482      0.001319
     -0.21921     -9.83457     -0.18672         0.029565      0.025171     -0.007742
     -4.66104     -3.60649     -4.92913         0.013907      0.020638     -0.006418
     -3.44435     -1.40142     -3.44907         0.000373     -0.026306     -0.000351
      2.95219     -7.62951     -3.44181        -0.000932     -0.027372      0.003314
     -1.48965     -1.40142     -8.18422         0.000286     -0.038522     -0.010694
     -0.32585     -6.22809     -6.82390         0.049655      0.167722     -0.089128
     -2.28055     -6.22809     -2.08875        -0.020339     -0.001754      0.018086
     -6.72238      0.00000     -6.83116        -0.022530      0.007058      0.019744
      1.87651     -4.61868     -6.97904        -0.210108      0.031981     -0.137978
     -0.07819     -4.61868     -2.24389         0.019293     -0.005870     -0.014529
     -4.52003      1.60941     -6.98631         0.016262     -0.005853     -0.015784
      3.26842     -1.98664     -7.14920        -0.001818     -0.002942      0.010686
      1.31372     -1.98664     -2.41405         0.001133     -0.005528      0.018348
     -3.12812      4.24145     -7.15647        -0.003871     -0.006023      0.015297
      1.54974      0.00000     -4.24914         0.000803      0.003207     -0.029706
      5.45915     -0.00000    -13.71943         0.002997      0.015903     -0.030382
      3.50444      0.00000     -8.98429         0.000876     -0.012179     -0.031186
      4.28358     -6.22809     -5.98585         0.012567     -0.001309      0.029618
     -0.15825      0.00000    -10.72827         0.003753     -0.008231      0.036041
     -2.11295      0.00000     -5.99312         0.007909     -0.000507      0.031188
      0.27894     -4.63135     -7.26118         0.391810     -0.522736      1.069106
     -1.67148     -4.64208     -2.50971         0.005095     -0.002924     -0.016619
     -6.11331      1.58601     -7.25212         0.005521     -0.010597     -0.022933
      2.92130     -1.61185     -8.67763         0.021397      0.006392     -0.018953
      0.96660     -1.61185     -3.94248        -0.000515     -0.004277     -0.023784
     -3.47524      4.61624     -8.68490         0.004602     -0.007028     -0.012805
     -8.06802     -1.58601     -2.51698        -0.021347      0.093151      0.007692
     -1.67148     -7.81410     -2.50971        -0.001383     -0.000328     -0.021229
     -6.11331     -1.58601     -7.25212         0.000765     -0.011465     -0.008667
     -5.42994     -4.61624     -3.94975        -0.001968      0.009193     -0.015754
     -7.38464     -4.61624      0.78539         0.001448      0.000642     -0.034567
     -3.47524     -4.61624     -8.68490        -0.023603     -0.015375     -0.016224
     -3.09499     -0.00000     -2.63873        -0.041945     -0.004046     -0.001547
      3.30155     -6.22809     -2.63147        -0.040267      0.006784     -0.016046
     -1.14028     -0.00000     -7.37388        -0.029015      0.012801      0.002847
      3.80070     -3.80068     -5.56404        -0.029200     -0.004986     -0.021183
     -0.64113      2.42741    -10.30645        -0.009833      0.021049     -0.002738
     -2.59583      2.42741     -5.57131         0.001682      0.021789     -0.003901
     -4.55054     -2.42741     -0.83616        -0.020803      0.000183     -0.017854
     -0.64113     -2.42741    -10.30645        -0.035995      0.044102     -0.059265
     -2.59583     -2.42741     -5.57131        -0.013647     -0.010812      0.003198
 -----------------------------------------------------------------------------------
    total drift:                               -0.043405      0.005131      0.001734
```

## Frequencies at the wave vectors that the supercell holds, in THz

(−0.333, −0.333, −0.333): 0.87 1.58 1.73 1.78 2.11 2.33 2.42 2.42 2.77 2.79 3.00 3.16 3.34 3.47 3.62 3.75 3.98 4.11 4.24 4.30 4.35 4.58 4.85 5.14 5.15 5.53 5.54 5.95 6.35 7.01 7.18 7.19 7.43 7.45 7.88 8.53 9.84 10.15 10.47 10.80 10.84 11.01 11.11 11.21 11.37 11.39 11.44 11.57 11.62 11.70 11.84 11.97 12.00 12.34 13.63 17.36 17.76 23.66 24.91 24.91 26.63 26.96 28.51 28.67 28.76 28.91 29.08 29.32 29.42 29.46 29.79 30.09 30.89 31.29 31.75

Further known sources of error: the phonons' missing dipole–dipole term.
